# Thermal expansion and heat capacity: Hg3Bi5Cl28, polymorph S81

The nominal charges in Hg3Bi5Cl28 are Hg +1, Bi +5 and Cl -1.

Thermal expansion and heat capacity of polymorph S81, from harmonic phonons in the learned potential
| At 300 K | Value | Error bar | The bar covers |
| --- | --- | --- | --- |
| Volume expansion, first order (10⁻⁶/K) | 179.7 | ±246.0 | supercell, mesh and strain; the two theories |
| Grüneisen parameter, αBV/Cv | 1.27 | ±1.75 | supercell, mesh and strain; the two theories |
| Cp (J/(K mol of atoms)) | 25.30 | ±4.79 | supercell, mesh and strain; the expansion's bar |
| Vibrational entropy (J/(K mol of atoms)) | 43.83 | ±0.08 | supercell, mesh and strain |
| Static bulk modulus (GPa) | 9.8 | ±0.1 | supercell, mesh and strain |
| Cp (J/(g K)) | 0.345 | ±0.065 | supercell, mesh and strain; the expansion's bar |
| Debye temperature of the hot limit, from the mean square frequency (K) | 339 | not calculated | nothing |

Linear expansion of S81 at 300 K, to first order (10⁻⁶/K)
| Run | Along a | Along b | Along c | Least principal value | Middle | Greatest |
| --- | --- | --- | --- | --- | --- | --- |
| Main | 9.8 | 80.8 | 93.0 | 3.7 | 82.3 | 93.7 |
| Repeated with other settings | 82.4 | 91.4 | 9.8 | −25.4 | 87.3 | 127.1 |

Against temperature
| T (K) | Volume expansion, first order (10⁻⁶/K) | Volume expansion, quasi-harmonic over volume (10⁻⁶/K) | Cp, first order (J/(g K)) | Bulk modulus, quasi-harmonic over volume (GPa) |
| --- | --- | --- | --- | --- |
| 100 | 165.5 | 207.0 | 0.252 | 7.9 |
| 200 | 177.6 | 301.3 | 0.318 | 5.9 |
| 300 | 179.7 | none | 0.345 | none |

Sources of the error bar on the first-order volume expansion of S81, added in quadrature
| Source | Arithmetic | Change (10⁻⁶/K) |
| --- | --- | --- |
| supercell, mesh and strain | 188.99 − 179.71 | 9.28 |
| the two theories | (383.88 − 178.99) × 300/250 | 245.87 |

Limits and warnings
No bar covers anharmonicity beyond the quasi-harmonic level or the functional's error.
The two runs' linear values differ by over half of their range, so the anisotropy isn't resolved.
For these phonons DFT's structure of S81 was relaxed afresh in the learned potential, which changed it by 2.3% in volume and up to 0.39 Å in an atom's place. The phonons are those of the result, which can differ from the search's structure too.
With the force constants interpolated between the supercell's own wave vectors, S81 has imaginary modes down to 0.11i THz, which are left out of any sum that meets them. At q = (1/8, 0, −1/8) in the conventional cell's reciprocal axes, interpolation gives 0.11i THz, and a supercell that holds that wave vector gives 0.08 THz. So that mode is an artefact of the interpolation.
The potential has no spins, so magnetic order, its heat capacity and its coupling to the lattice are left out.
In S81 55% of the rms force at 300 K isn't harmonic, so its values at that temperature and above are rough.
No separate long-range electric term is added to the phonons, so the splitting of longitudinal from transverse optical modes is missing at Γ and rough near it.
Values above room temperature assume that the phase survives.

Wall time and hardware
The relaxation and the phonons at rest, under strain and at each volume, with their tests, in the learned potential, for S81 (36 atoms in the cell): 48 s on one H100 and 20 CPU cores, both shared with up to five other calculations.


